# A search for the easiest sulfiding for S12: Sr4Cu8Si5Se3O24

Its self-consistent runs, the preliminary ones and those for corrections included. Energies and band edges depend on the cutoff and k-points, and different programs and functionals share no zero
| Program | Functional | Cutoff (eV) | Cell | Å³/atom | k-points | Energy (eV) | Pressure (GPa) | Largest force (eV/Å) |
| --- | --- | --- | --- | --- | --- | --- | --- | --- |
| VASP | r2scan+rvv10 (spin) | 500 | Cu2O2 | 10.677 | 42 | −35.73753 |  | 0.0055 |
| VASP | r2scan+rvv10 (spin) | 600 | Cu2O2 | 10.638 | 57 | −35.72753 | −0.049 | 0.0028 |
| VASP | r2scan+rvv10 | 500 | Cu2O2 | 10.638 | 86 | −35.61277 |  | 0.0047 |
| VASP | r2scan+rvv10 (spin) | 500 | Cu2O2 | 10.638 | 86 | −35.73979 |  | 0.0046 |
| VASP | r2scan+rvv10 (spin) | 500 | Cu2O2 | 10.638 | 86 | −35.78829 |  | 0.0045 |
| VASP | r2scan+rvv10 (spin) | 500 | Cu4O4 | 10.638 | 48 | −71.57899 |  | 0.0021 |
| VASP | r2scan+rvv10 (spin) | 500 | Cu4O4 | 10.638 | 48 | −71.57279 |  | 0.0023 |
| VASP | r2scan+rvv10 (spin) | 500 | Cu4O4 | 10.638 | 50 | −71.60525 |  | 0.1669 |
| VASP | r2scan+rvv10 (spin) | 500 | Cu2O2 | 10.638 | 95 | −35.73916 |  | 0.0037 |
| VASP | r2scan+rvv10 (spin) | 500 | Cu8O8 | 10.638 | 24 | −143.19534 |  | 0.0030 |
| VASP | r2scan+rvv10 (spin) | 500 | Cu4O4 | 10.638 | 44 | −71.63954 |  | 0.0031 |
| VASP | r2scan+rvv10 (spin) | 500 | Cu2O2 | 10.638 | 88 | −35.73871 |  | 0.0046 |
| VASP | r2scan+rvv10 (spin) | 600 | Cu4O4 | 10.655 | 21 | −71.61344 | 0.154 | 0.0060 |
| VASP | r2scan+rvv10 | 600 | Cu2O2 | 10.624 | 57 | −35.60777 | −0.078 | 0.0116 |
| VASP | r2scan+rvv10 (spin) | 600 | Cu4O4 | 10.655 | 58 | −71.61342 | −0.013 | 0.0072 |
| VASP | r2scan+rvv10 | 600 | Cu2O2 | 10.624 | 728 | −35.60752 | −0.036 | 0.0120 |
| VASP | r2scan+rvv10 (spin) | 500 | Cu6Se4 | 17.336 | 8 | −121.78538 |  | 0.0428 |
| VASP | r2scan+rvv10 (spin) | 600 | Cu6Se4 | 17.065 | 12 | −121.77537 | 0.051 | 0.0055 |
| VASP | r2scan+rvv10 | 500 | Cu6Se4 | 17.065 | 26 | −121.79115 |  | 0.0293 |
| VASP | r2scan+rvv10 (spin) | 500 | Cu6Se4 | 17.065 | 26 | −121.79847 |  | 0.0218 |
| VASP | r2scan+rvv10 (spin) | 600 | Cu6Se4 | 17.065 | 42 | −121.77270 | −0.048 | 0.0100 |
| VASP | r2scan+rvv10 (spin) | 500 | Si3O6 | 12.652 | 13 | −88.07432 |  | 0.0494 |
| VASP | r2scan+rvv10 | 600 | Si3O6 | 12.206 | 7 | −88.09408 | −0.076 | 0.0245 |
| VASP | r2scan+rvv10 | 600 | Si3O6 | 12.206 | 27 | −88.09413 | −0.072 | 0.0242 |
| VASP | r2scan+rvv10 (spin) | 500 | Sr2Se2O6 | 15.346 | 14 | −123.10687 |  | 0.1273 |
| VASP | r2scan+rvv10 | 600 | Sr2Se2O6 | 15.009 | 11 | −123.12702 | −0.009 | 0.0089 |
| VASP | r2scan+rvv10 | 600 | Sr2Se2O6 | 15.009 | 48 | −123.12686 | −0.021 | 0.0090 |
| VASP | r2scan+rvv10 (spin) | 500 | Sr6Si6O18 | 14.964 | 6 | −372.47990 |  | 0.1461 |
| VASP | r2scan+rvv10 | 600 | Sr6Si6O18 | 14.727 | 6 | −372.52200 | −0.017 | 0.0050 |
| VASP | r2scan+rvv10 | 600 | Sr6Si6O18 | 14.727 | 20 | −372.52221 | −0.023 | 0.0053 |
| VASP | r2scan+rvv10 | 600 | S1H2 | 650.000 | 1 | −14.82476 | −0.001 | 0.0001 |
| VASP | r2scan+rvv10 | 600 | S1H2 | 650.000 | 1 | −14.82476 | −0.001 | 0.0002 |
| VASP | r2scan+rvv10 | 600 | O1H2 | 650.000 | 1 | −15.06425 | −0.002 | 0.0013 |
| VASP | r2scan+rvv10 | 600 | O1H2 | 650.000 | 1 | −15.06426 | −0.002 | 0.0012 |
| VASP | r2scan+rvv10 (spin) | 500 | Sr4S4O16 | 12.811 | 10 | −261.16329 |  | 0.1912 |
| VASP | r2scan+rvv10 | 600 | Sr4S4O16 | 12.584 | 6 | −261.28341 | −0.085 | 0.0241 |
| VASP | r2scan+rvv10 | 600 | Sr4S4O16 | 12.584 | 20 | −261.28515 | −0.142 | 0.0241 |
| VASP | r2scan+rvv10 (spin) | 500 | Sr4Si16Cu4O40 | 13.406 | 4 | −671.74578 |  | 0.0609 |
| VASP | r2scan+rvv10 (spin) | 600 | Sr4Si16Cu4O40 | 13.184 | 3 | −671.78348 | 0.113 | 0.0211 |
| VASP | r2scan+rvv10 | 500 | Sr4Si16Cu4O40 | 13.184 | 4 | −669.52498 |  | 0.0707 |
| VASP | r2scan+rvv10 (spin) | 500 | Sr4Si16Cu4O40 | 13.184 | 4 | −671.82246 |  | 0.0188 |
| VASP | r2scan+rvv10 (spin) | 500 | Sr4Si16Cu4O40 | 13.184 | 4 | −671.82231 |  | 0.0182 |
| VASP | r2scan+rvv10 (spin) | 500 | Sr4Si16Cu4O40 | 13.184 | 4 | −671.82249 |  | 0.0182 |
| VASP | r2scan+rvv10 (spin) | 600 | Sr4Si16Cu4O40 | 13.184 | 9 | −671.78486 | 0.114 | 0.0209 |
